# The single-layer calculation for S87: NiH2BrN

Its self-consistent runs, the preliminary ones and those for corrections included. Energies and band edges depend on the cutoff and k-points, and different programs and functionals share no zero
| Program | Functional | Cutoff (eV) | Cell | Å³/atom | k-points | Energy (eV) | Pressure (GPa) | Largest force (eV/Å) |
| --- | --- | --- | --- | --- | --- | --- | --- | --- |
| VASP | r2scan+rvv10 (spin) | 600 | Ni4N4H8Br4 | 12.734 | 18 | −172.54284 | −0.482 | 0.1837 |
| VASP | r2scan+rvv10 (spin) | 600 | Ni4N4H8Br4 | 39.120 | 6 | −171.68223 | −0.208 | 0.1638 |
| VASP | r2scan+rvv10 (spin) | 600 | Ni4N4H8Br4 | 39.120 | 6 | −171.70044 | −0.095 | 0.0018 |
| VASP | r2scan+rvv10 (spin) | 600 | Ni4N4H8Br4 | 38.807 | 6 | −171.70091 | 0.014 | 0.0014 |
| VASP | r2scan+rvv10 (spin) | 600 | Ni4N4H8Br4 | 38.807 | 6 | −171.69969 | −0.044 | 0.0154 |
| VASP | r2scan+rvv10 (spin) | 600 | Ni4N4H8Br4 | 12.734 | 22 | −172.54300 | −0.476 | 0.1840 |
| VASP | r2scan+rvv10 (spin) | 600 | Ni4N4H8Br4 | 12.734 | 24 | −172.53878 | −0.467 | 0.1882 |
| VASP | r2scan+rvv10 (spin) | 600 | Ni4N4H8Br4 | 12.646 | 31 | −172.31451 | −0.419 | 0.2668 |
| VASP | r2scan+rvv10 (spin) | 600 | Ni4N4H8Br4 | 13.063 | 18 | −172.52294 | −0.694 | 0.1186 |
| VASP | r2scan+rvv10 (spin) | 600 | Ni4N4H8Br4 | 12.802 | 31 | −172.32228 | −0.536 | 0.2295 |
| VASP | r2scan+rvv10 (spin) | 600 | Ni4N4H8Br4 | 12.646 | 22 | −172.39072 | −0.377 | 0.3265 |
| VASP | r2scan+rvv10 (spin) | 600 | Ni4N4H8Br4 | 12.773 | 22 | −172.39570 | −0.486 | 0.2855 |
| VASP | r2scan+rvv10 (spin) | 600 | Ni4N4H8Br4 | 39.120 | 6 | −171.70044 | −0.096 | 0.0017 |
